# More states and competing phases in DFT: KY6AgAuBr21

DFT here is VASP in r²SCAN+rVV10.

AuBr, as DFT relaxed it:
P42/ncm (origin choice 1); a 4.176, b 4.176, c 12.524, α 90.0, β 90.0, γ 90.0
Au 4c 0.250 0.750 0.750
Br 4e 0.500 0.000 0.909
Au has 2 Br at 2.48 Å.

The relaxation of AuBr on the coarser k-mesh, printed by the script:
step   energy/eV  volume/Å³  force/(eV/Å)  pressure/GPa  cycles
   1  -250.86547    231.977        0.0183        -0.899       9
   2  -250.88659    227.364        0.0168        -0.691      11
   3  -250.90425    218.448        0.0066         0.006      14

VASP's OSZICAR for AuBr, on the final 6×6×2 k-mesh:
       N       E                     dE             d eps       ncg     rms          rms(c)
DAV:   1    -0.250924902222E+03   -0.25092E+03   -0.20254E+00  3792   0.139E+01    0.630E+00
DAV:   2    -0.250910796513E+03    0.14106E-01   -0.12316E-01  5080   0.438E+00    0.447E+00
DAV:   3    -0.250913248117E+03   -0.24516E-02   -0.73265E-02  4480   0.225E+00    0.813E-01
DAV:   4    -0.250907852231E+03    0.53959E-02   -0.21412E-02  4752   0.192E+00    0.925E-02
DAV:   5    -0.250908025780E+03   -0.17355E-03   -0.15652E-03  4704   0.313E-01    0.412E-02
DAV:   6    -0.250908035711E+03   -0.99306E-05   -0.10904E-04  4752   0.126E-01    0.146E-02
DAV:   7    -0.250908037168E+03   -0.14572E-05   -0.85557E-06  2936   0.403E-02
   1 F= -.25090804E+03 E0= -.25090804E+03  d E =-.646127E-66

AuBr3, as DFT relaxed it:
P21/c; a 6.725, b 20.303, c 8.028, α 90.0, β 120.6, γ 90.0
Au 4e 0.375 0.289 0.210
Au 4e 0.271 0.463 0.239
Br 4e 0.688 0.230 0.208
Br 4e 0.179 0.187 0.201
Br 4e 0.580 0.106 0.740
Br 4e 0.481 0.936 0.771
Br 4e 0.966 0.977 0.750
Br 4e 0.057 0.143 0.691
Au has 4 Br at 2.42–2.51 Å.

The relaxation of AuBr3 on the coarser k-mesh, printed by the script:
step   energy/eV  volume/Å³  force/(eV/Å)  pressure/GPa  cycles
   1  -714.01097   1068.332        0.1387        -0.925      40
   2  -714.12352   1047.085        0.1388        -1.104      13
   3  -714.24396   1022.601        0.1298        -0.811      17
   4  -714.33231   1011.946        0.1067        -0.833      11
   5  -714.41119    994.192         0.081          -0.6      11
   6  -714.47381    971.844        0.0361        -0.311      12
   7  -714.48472    949.966        0.0137         0.023      12
   8  -714.47932     943.25        0.0173         0.177      10

VASP's OSZICAR for AuBr3, on the final 4×4×1 k-mesh:
       N       E                     dE             d eps       ncg     rms          rms(c)
DAV:   1    -0.714696622892E+03   -0.71470E+03   -0.10075E+01  5760   0.972E+00    0.597E+00
DAV:   2    -0.714513506110E+03    0.18312E+00   -0.96414E-01  6408   0.123E+01    0.106E+01
DAV:   3    -0.714530873718E+03   -0.17368E-01   -0.19485E-01  6424   0.185E+00    0.126E+01
DAV:   4    -0.714659568407E+03   -0.12869E+00   -0.42186E-01  7984   0.669E+00    0.258E+00
DAV:   5    -0.714536341789E+03    0.12323E+00   -0.13023E-01  6632   0.522E+00    0.118E+00
DAV:   6    -0.714536899734E+03   -0.55795E-03   -0.68084E-02  6712   0.944E-01    0.919E-01
DAV:   7    -0.714538602456E+03   -0.17027E-02   -0.25016E-03  7352   0.326E-01    0.803E-01
DAV:   8    -0.714534018781E+03    0.45837E-02   -0.39346E-03  7448   0.767E-01    0.467E-01
DAV:   9    -0.714532770097E+03    0.12487E-02   -0.74773E-03  8000   0.663E-01    0.111E-01
DAV:  10    -0.714532899854E+03   -0.12976E-03   -0.53969E-04  6240   0.157E-01    0.124E-01
DAV:  11    -0.714532858392E+03    0.41462E-04   -0.24849E-05  3008   0.868E-02    0.122E-01
DAV:  12    -0.714532887498E+03   -0.29106E-04   -0.27342E-05  3248   0.887E-02    0.168E-01
DAV:  13    -0.714532790320E+03    0.97178E-04   -0.12805E-04  5712   0.151E-01    0.875E-02
DAV:  14    -0.714532789637E+03    0.68243E-06   -0.44488E-05  3408   0.318E-02
   1 F= -.71453279E+03 E0= -.71453279E+03  d E =-.362064E-15

KBr, as DFT relaxed it:
Fm-3m; a 6.537, b 6.537, c 6.537, α 90.0, β 90.0, γ 90.0
K 4a 0.000 0.000 0.000
Br 4b 0.500 0.000 0.000
K has 6 Br at 3.27 Å.

The relaxation of KBr on the coarser k-mesh, printed by the script:
step  energy/eV  volume/Å³  force/(eV/Å)  pressure/GPa  cycles
   1  -25.18875     72.197             0        -0.514       8
   2  -25.19206     70.763             0        -0.199      10
   3  -25.19262     69.832             0         0.026       9

VASP's OSZICAR for KBr, on the final 6×6×6 k-mesh:
       N       E                     dE             d eps       ncg     rms          rms(c)
DAV:   1    -0.251946465822E+02   -0.25195E+02   -0.36414E-01  1024   0.287E+00    0.641E-01
DAV:   2    -0.251926082622E+02    0.20383E-02   -0.76314E-03  1584   0.383E-01    0.387E-01
DAV:   3    -0.251925947494E+02    0.13513E-04   -0.32552E-03  1536   0.209E-01    0.134E-01
DAV:   4    -0.251925973211E+02   -0.25717E-05   -0.12112E-04  1376   0.534E-02    0.911E-02
DAV:   5    -0.251926521064E+02   -0.54785E-04   -0.68126E-05  1120   0.370E-02    0.193E-02
DAV:   6    -0.251926525744E+02   -0.46800E-06   -0.29734E-06  1584   0.707E-03
   1 F= -.25192653E+02 E0= -.25192653E+02  d E =-.393437E-33

YAg3Br6, as DFT relaxed it:
R-3; a 7.039, b 7.039, c 19.547, α 90.0, β 90.0, γ 120.0
Y 3a 0.000 0.000 0.000
Ag 6c 0.667 0.333 0.153
Ag 3b 0.333 0.667 0.167
Br 18f 0.349 0.005 0.250
Y has 6 Br at 2.79 Å; Ag has 6 Br at 2.80–2.97 Å.

The relaxation of YAg3Br6 on the coarser k-mesh, printed by the script:
step   energy/eV  volume/Å³  force/(eV/Å)  pressure/GPa  cycles
   1  -165.64515    289.412        0.0673        -0.913      11
   2  -165.67148    283.662        0.0656        -0.335      14
   3   -165.6872    281.438        0.0435        -0.122      12
   4  -165.68841    279.212        0.0303         0.156      10
   5  -165.68977    279.616        0.0045         0.058      14

VASP's OSZICAR for YAg3Br6, on the final 4×5×4 k-mesh:
       N       E                     dE             d eps       ncg     rms          rms(c)
DAV:   1    -0.165948027818E+03   -0.16595E+03   -0.46540E+00  8924   0.211E+01    0.351E+00
DAV:   2    -0.165688050601E+03    0.25998E+00   -0.86743E-01  9274   0.150E+01    0.122E+00
DAV:   3    -0.165693665084E+03   -0.56145E-02   -0.23804E-01  9064   0.356E+00    0.996E-01
DAV:   4    -0.165691316182E+03    0.23489E-02   -0.22040E-02  8816   0.230E+00    0.677E-01
DAV:   5    -0.165691269330E+03    0.46853E-04   -0.59585E-03  7960   0.324E-01    0.267E-01
DAV:   6    -0.165691166591E+03    0.10274E-03   -0.12726E-03  9256   0.334E-01    0.687E-02
DAV:   7    -0.165691110538E+03    0.56053E-04   -0.16519E-04 10040   0.199E-01    0.513E-02
DAV:   8    -0.165691119978E+03   -0.94396E-05   -0.26832E-05  7850   0.280E-02    0.123E-02
DAV:   9    -0.165691122322E+03   -0.23441E-05   -0.32750E-06  4688   0.364E-02
   1 F= -.16569112E+03 E0= -.16569112E+03  d E =-.988615E-17

KAuBr3, as DFT relaxed it:
P21/c; a 6.710, b 8.581, c 12.514, α 90.0, β 120.4, γ 90.0
K 4e 0.189 0.617 0.248
Au 2d 0.500 0.000 0.500
Au 2a 0.000 0.000 0.000
Br 4e 0.738 0.653 0.540
Br 4e 0.350 0.496 0.773
Br 4e 0.167 0.664 0.966
K has 9 Br at 3.37–3.66 Å; Au has 2 or 4 Br at 2.44–2.49 Å.

The relaxation of KAuBr3 on the coarser k-mesh, printed by the script:
step   energy/eV  volume/Å³  force/(eV/Å)  pressure/GPa  cycles
   1  -405.59575     634.86        0.5979        -0.446      10
   2  -405.67332    647.634        0.4504         -0.58      12
   3  -405.80946    629.942        0.2229        -0.145      13
   4  -405.87667    617.267        0.0438         0.118      14
   5  -405.88092    620.689        0.0313         0.065      12
   6    -405.881    623.432        0.0091         -0.08      11
   7  -405.88165    621.867        0.0057        -0.118      11
   8  -405.83797    601.704        0.0752          0.62      21
   9  -405.88174    619.533        0.0164        -0.145      18
  10  -405.81606     596.86        0.0549         0.681      12
  11  -405.87646    614.028         0.015         0.235      50
  12  -405.88041    617.344        0.0067         0.093      11
  13  -405.88102    618.329        0.0059         0.109      12
  14  -405.87953    625.801        0.0081        -0.121      13
  15  -405.88135    622.957        0.0024        -0.071      11
  16  -405.88163    619.941        0.0045         0.034      11
  17  -405.88168    621.699        0.0009         -0.01      12

VASP's OSZICAR for KAuBr3, on the final 4×3×2 k-mesh:
       N       E                     dE             d eps       ncg     rms          rms(c)
DAV:   1    -0.406005524761E+03   -0.40601E+03   -0.43407E+00  4632   0.226E+01    0.123E+01
DAV:   2    -0.405856653059E+03    0.14887E+00   -0.56524E-01  4944   0.128E+01    0.526E+00
DAV:   3    -0.405875148399E+03   -0.18495E-01   -0.19582E-01  5008   0.205E+00    0.209E+00
DAV:   4    -0.405875417237E+03   -0.26884E-03   -0.26545E-02  5416   0.215E+00    0.106E+00
DAV:   5    -0.405874589052E+03    0.82819E-03   -0.76001E-03  5056   0.118E+00    0.141E-01
DAV:   6    -0.405874708954E+03   -0.11990E-03   -0.13677E-03  4904   0.174E-01    0.852E-02
DAV:   7    -0.405874694245E+03    0.14709E-04   -0.20430E-04  5000   0.170E-01    0.655E-02
DAV:   8    -0.405874702617E+03   -0.83717E-05   -0.59809E-05  3672   0.771E-02    0.132E-02
DAV:   9    -0.405874702231E+03    0.38614E-06   -0.11899E-05  2624   0.473E-02
   1 F= -.40587470E+03 E0= -.40587470E+03  d E =-.109898E-13

K3Au3Br8, as DFT relaxed it:
C2/c; a 11.948, b 7.725, c 18.557, α 90.0, β 99.0, γ 90.0
K 8f 0.317 0.012 0.920
K 4e 0.500 0.470 0.750
Au 4a 0.000 0.000 0.500
Au 8f 0.396 0.994 0.697
Br 8f 0.479 0.775 0.627
Br 8f 0.711 0.204 0.743
Br 8f 0.194 0.957 0.567
Br 8f 0.570 0.269 0.924
K has 7 or 8 Br at 3.26–3.88 Å; Au has 2 or 4 Br at 2.44–2.50 Å.

The relaxation of K3Au3Br8 on the coarser k-mesh, printed by the script:
step   energy/eV  volume/Å³  force/(eV/Å)  pressure/GPa  cycles
   1  -581.78959    890.684        0.0502        -0.821      10
   2  -581.86085    872.984        0.0485         -0.49      14
   3  -581.91135    853.476        0.0233        -0.119      12
   4  -581.91549    845.957        0.0099         0.032      11

VASP's OSZICAR for K3Au3Br8, on the final 4×4×2 k-mesh:
       N       E                     dE             d eps       ncg     rms          rms(c)
DAV:   1    -0.582003983287E+03   -0.58200E+03   -0.64985E+00  7192   0.275E+01    0.161E+01
DAV:   2    -0.581855412247E+03    0.14857E+00   -0.60662E-01  8184   0.987E+00    0.720E+00
DAV:   3    -0.581875640498E+03   -0.20228E-01   -0.41963E-01  8952   0.474E+00    0.925E-01
DAV:   4    -0.581866000359E+03    0.96401E-02   -0.59914E-02  8472   0.271E+00    0.140E+00
DAV:   5    -0.581867338373E+03   -0.13380E-02   -0.15333E-02  8704   0.532E-01    0.210E-01
DAV:   6    -0.581867502835E+03   -0.16446E-03   -0.96579E-04  7632   0.242E-01    0.236E-01
DAV:   7    -0.581867598773E+03   -0.95938E-04   -0.14259E-04  6984   0.111E-01    0.135E-01
DAV:   8    -0.581867517848E+03    0.80925E-04   -0.22962E-04  7408   0.211E-01    0.285E-02
DAV:   9    -0.581867526261E+03   -0.84128E-05   -0.17321E-04  6920   0.625E-02    0.196E-02
DAV:  10    -0.581867525399E+03    0.86204E-06   -0.53603E-06  3656   0.289E-02
   1 F= -.58186753E+03 E0= -.58186753E+03  d E =-.980745E-33

K2AgBr3, as DFT relaxed it:
Pnma; a 9.241, b 4.504, c 17.891, α 90.0, β 90.0, γ 90.0
K 4c 0.075 0.250 0.287
K 4c 0.742 0.250 0.962
Ag 4c 0.880 0.750 0.133
Br 4c 0.886 0.250 0.573
Br 4c 0.808 0.750 0.279
Br 4c 0.980 0.750 0.906
K has 7 Br at 3.23–3.50 Å; Ag has 4 Br at 2.68–2.69 Å.

The relaxation of K2AgBr3 on the coarser k-mesh, printed by the script:
step   energy/eV  volume/Å³  force/(eV/Å)  pressure/GPa  cycles
   1  -332.13664    776.191        0.0399        -0.622      11
   2  -332.18809    760.768        0.0423        -0.286      30
   3  -332.21843    744.727        0.0108         0.025      12

VASP's OSZICAR for K2AgBr3, on the final 5×3×2 k-mesh:
       N       E                     dE             d eps       ncg     rms          rms(c)
DAV:   1    -0.332281870131E+03   -0.33228E+03   -0.51032E+00  4640   0.156E+01    0.215E+00
DAV:   2    -0.332262588377E+03    0.19282E-01   -0.52543E-01  5864   0.637E+00    0.182E+00
DAV:   3    -0.332262095789E+03    0.49259E-03   -0.63146E-02  6080   0.132E+00    0.116E+00
DAV:   4    -0.332258645520E+03    0.34503E-02   -0.16230E-02  6272   0.942E-01    0.343E-01
DAV:   5    -0.332258861415E+03   -0.21590E-03   -0.96177E-03  5856   0.492E-01    0.294E-01
DAV:   6    -0.332258786802E+03    0.74613E-04   -0.14885E-03  5992   0.314E-01    0.143E-01
DAV:   7    -0.332258712123E+03    0.74678E-04   -0.90828E-04  5472   0.159E-01    0.527E-02
DAV:   8    -0.332258663956E+03    0.48168E-04   -0.12389E-04  5528   0.763E-02    0.262E-02
DAV:   9    -0.332258648099E+03    0.15857E-04   -0.10483E-04  4752   0.553E-02    0.807E-03
DAV:  10    -0.332258648707E+03   -0.60812E-06   -0.15449E-05  2992   0.222E-02
   1 F= -.33225865E+03 E0= -.33225865E+03  d E =-.355225E-99

K2YAgBr6, as DFT relaxed it:
Fm-3m; a 11.074, b 11.074, c 11.074, α 90.0, β 90.0, γ 90.0
K 8c 0.250 0.250 0.750
Y 4b 0.500 0.000 0.000
Ag 4a 0.000 0.000 0.000
Br 24e 0.251 0.000 0.000
K has 12 Br at 3.92 Å; Y has 6 Br at 2.76 Å; Ag has 6 Br at 2.78 Å.

The relaxation of K2YAgBr6 on the coarser k-mesh, printed by the script:
step   energy/eV  volume/Å³  force/(eV/Å)  pressure/GPa  cycles
   1  -150.50627    347.136        0.0594        -0.603      10
   2  -150.51962    340.239        0.0635        -0.092      14
   3  -150.52058    339.533        0.0075         0.045      12

VASP's OSZICAR for K2YAgBr6, on the final 4×4×4 k-mesh:
       N       E                     dE             d eps       ncg     rms          rms(c)
DAV:   1    -0.150913824670E+03   -0.15091E+03   -0.57126E+00  1472   0.286E+01    0.489E+00
DAV:   2    -0.150519582860E+03    0.39424E+00   -0.15093E+00  1480   0.166E+01    0.211E+00
DAV:   3    -0.150527577547E+03   -0.79947E-02   -0.59781E-01  1520   0.717E+00    0.127E+00
DAV:   4    -0.150522206861E+03    0.53707E-02   -0.74483E-02  1536   0.390E+00    0.817E-01
DAV:   5    -0.150522580414E+03   -0.37355E-03   -0.14877E-02  1528   0.686E-01    0.460E-01
DAV:   6    -0.150522735548E+03   -0.15513E-03   -0.15502E-03  1648   0.397E-01    0.911E-02
DAV:   7    -0.150522645224E+03    0.90325E-04   -0.42081E-04  1536   0.173E-01    0.464E-02
DAV:   8    -0.150522657706E+03   -0.12482E-04   -0.11866E-04  1784   0.114E-01    0.435E-02
DAV:   9    -0.150522654035E+03    0.36704E-05   -0.32052E-05  1448   0.950E-02    0.120E-02
DAV:  10    -0.150522653644E+03    0.39144E-06   -0.80253E-06  1008   0.127E-02
   1 F= -.15052265E+03 E0= -.15052265E+03  d E =-.140010E-79
